# Inelastic neutron scattering: Ba3Ta4Ga13, polymorph F1-4

Ba3Ta4Ga13 is treated as an alloy, with no charges.

Inelastic neutron scattering of polymorph F1-4: peaks of a powder's coherent one-phonon spectrum at 20 K, from the learned potential's phonons, averaged over Q from 2 to 10 1/Å
A peak is a bin, 0.39 meV wide, that stands over three combined standard errors above the dip between it and any higher one. The search starts after the first bin that lies wholly above 0.1 THz, and at most the ten highest are listed.
| Energy (meV) | THz | S (fm² per meV and atom) | Standard error of S over ten batches of directions |
| --- | --- | --- | --- |
| 6.4 | 1.54 | 0.3375 | ±0.0086 |
| 12.1 | 2.94 | 0.2565 | ±0.0038 |
| 13.7 | 3.31 | 0.1878 | ±0.0036 |
| 14.8 | 3.59 | 0.1780 | ±0.0019 |
| 16.0 | 3.87 | 0.1501 | ±0.0015 |
| 17.9 | 4.33 | 0.1163 | ±0.0026 |
| 20.2 | 4.89 | 0.0917 | ±0.0029 |
| 21.8 | 5.27 | 0.0950 | ±0.0014 |
| 22.9 | 5.55 | 0.1181 | ±0.0022 |
| 25.3 | 6.11 | 0.0719 | ±0.0017 |

Limits and warnings
The bars cover the sampling alone. Incoherent scattering, absorption, scattering by several phonons and the modes' widths are left out, as is which Q and E an instrument can reach.

Wall time and hardware
The phonons, the pair distributions and the neutron spectra together, in the learned potential, for F1-4 (40 atoms in the cell): 59 s on one H100 and 20 CPU cores, both shared with up to five other calculations.
